# A shear to the peak of the stress for S1: Mg3TeI10

Its self-consistent runs. A gap that is reported also takes in k-points off these meshes
| Program | Functional | Cutoff (eV) | Cell | Å³/atom | k-points | Energy (eV) | Band edges on its mesh (eV) | Pressure (GPa) | Largest force (eV/Å) |
| --- | --- | --- | --- | --- | --- | --- | --- | --- | --- |
| Our DFT code | r2scan+rvv10 | 500 | Mg6Te2I20 | 37.152 | 13 | −176083.32750 | 4.5877 6.7059 | −0.067 | 0.0023 |
| Our DFT code | r2scan+rvv10 | 500 | Mg6Te2I20 | 37.524 | 13 | −176083.30947 | 4.4625 6.5923 | −0.251 | 0.0022 |
| Our DFT code | r2scan+rvv10 | 500 | Mg6Te2I20 | 37.524 | 13 | −176083.31151 | 4.4553 6.5916 | −0.246 | 0.0013 |
| Our DFT code | r2scan+rvv10 | 500 | Mg6Te2I20 | 37.524 | 13 | −176083.31692 | 4.4679 6.5843 | −0.167 | 0.0017 |
| Our DFT code | r2scan+rvv10 | 500 | Mg6Te2I20 | 37.152 | 13 | −176083.32286 | 4.5911 6.7045 | −0.065 | 0.0018 |
| Our DFT code | r2scan+rvv10 | 500 | Mg6Te2I20 | 37.152 | 13 | −176083.32662 | 4.5887 6.7037 | −0.067 | 0.0013 |
| Our DFT code | r2scan+rvv10 | 500 | Mg6Te2I20 | 36.975 | 13 | −176083.32857 | 4.6483 6.7622 | 0.006 | 0.0017 |
| Our DFT code | r2scan+rvv10 | 500 | Mg6Te2I20 | 36.990 | 13 | −176083.32858 | 4.6433 6.7578 | 0.000 | 0.0010 |
| Our DFT code | r2scan+rvv10 | 500 | Mg6Te2I20 | 36.503 | 13 | −176083.28397 | 4.8199 6.9185 | 0.254 | 0.0005 |
| Our DFT code | r2scan+rvv10 | 500 | Mg6Te2I20 | 37.362 | 13 | −176083.29528 | 4.5247 6.6387 | −0.088 | 0.0014 |
| Our DFT code | r2scan+rvv10 | 500 | Mg6Te2I20 | 37.123 | 13 | −176083.29860 | 4.6038 6.7144 | −0.006 | 0.0025 |
| Our DFT code | r2scan+rvv10 | 500 | Mg6Te2I20 | 37.100 | 13 | −176083.29871 | 4.6115 6.7213 | −0.001 | 0.0022 |
| Our DFT code | r2scan+rvv10 | 500 | Mg6Te2I20 | 37.089 | 13 | −176083.29874 | 4.6152 6.7245 | 0.005 | 0.0018 |
| Our DFT code | r2scan+rvv10 | 500 | Mg6Te2I20 | 37.098 | 13 | −176083.29873 | 4.6119 6.7220 | 0.005 | 0.0024 |
| Our DFT code | r2scan+rvv10 | 500 | Mg6Te2I20 | 37.128 | 13 | −176083.29871 | 4.6018 6.7122 | −0.010 | 0.0011 |
| Our DFT code | r2scan+rvv10 | 500 | Mg6Te2I20 | 37.109 | 13 | −176083.29873 | 4.6085 6.7178 | −0.003 | 0.0005 |
| Our DFT code | r2scan+rvv10 | 500 | Mg6Te2I20 | 37.267 | 13 | −176083.23843 | 4.5578 6.6634 | 0.019 | 0.0009 |
| Our DFT code | r2scan+rvv10 | 500 | Mg6Te2I20 | 37.372 | 13 | −176083.23875 | 4.5240 6.6282 | −0.015 | 0.0019 |
| Our DFT code | r2scan+rvv10 | 500 | Mg6Te2I20 | 37.334 | 13 | −176083.23879 | 4.5370 6.6411 | 0.001 | 0.0011 |
| Our DFT code | r2scan+rvv10 | 500 | Mg6Te2I20 | 37.558 | 13 | −176083.19839 | 4.4607 6.5622 | −0.014 | 0.0016 |
| Our DFT code | r2scan+rvv10 | 500 | Mg6Te2I20 | 37.496 | 13 | −176083.19887 | 4.4800 6.5836 | 0.000 | 0.0016 |
| Our DFT code | r2scan+rvv10 | 500 | Mg6Te2I20 | 37.049 | 13 | −176083.31724 | 4.6263 6.7384 | −0.006 | 0.0008 |
| Our DFT code | r2scan+rvv10 | 500 | Mg6Te2I20 | 37.024 | 13 | −176083.31725 | 4.6345 6.7466 | 0.002 | 0.0009 |
| Our DFT code | r2scan+rvv10 | 500 | Mg6Te2I20 | 37.221 | 13 | −176083.26864 | 4.5735 6.6799 | −0.001 | 0.0005 |
| Our DFT code | r2scan+rvv10 | 500 | Mg6Te2I20 | 37.165 | 13 | −176083.28405 | 4.5912 6.6988 | −0.003 | 0.0018 |
| Our DFT code | r2scan+rvv10 | 500 | Mg6Te2I20 | 37.277 | 13 | −176083.25333 | 4.5553 6.6605 | 0.001 | 0.0003 |
